# Phonons of KIrO3 in DFT: K4CrIr2O8

Calculated with VASP (r²SCAN+rVV10) and phonopy.

## The displacements

| Run | Atom | Displacement (Å) | Energy above the undisplaced cell (meV) | Restoring force over displacement (eV/Å²) | Electronic steps |
| --- | --- | --- | --- | --- | --- |
| 1 | K 1 | 0.0200 0.0000 0.0000 | 3.71 | 2.645 | 27 |
| 2 | K 7 | 0.0200 0.0000 0.0000 | 4.08 | 4.565 | 26 |
| 3 | Ir 13 | 0.0141 0.0141 0.0000 | 11.86 | 43.149 | 28 |
| 4 | Ir 13 | 0.0000 0.0000 0.0200 | 10.91 | 38.767 | 38 |
| 5 | O 25 | 0.0200 0.0000 0.0000 | 4.68 | 7.160 | 25 |
| 6 | O 25 | 0.0000 0.0200 0.0000 | 6.13 | 13.548 | 28 |
| 7 | O 25 | 0.0000 0.0000 0.0200 | 7.79 | 24.651 | 25 |
| 8 | O 29 | 0.0141 0.0141 0.0000 | 6.21 | 15.409 | 29 |
| 9 | O 29 | 0.0000 0.0000 0.0200 | 4.46 | 6.443 | 26 |
| 10 | K 1 | −0.0200 0.0000 0.0000 | 3.73 | 2.578 | 28 |
| 11 | Ir 13 | −0.0141 −0.0141 0.0000 | 11.81 | 43.378 | 27 |
| 12 | O 25 | −0.0200 0.0000 0.0000 | 4.53 | 7.089 | 29 |
| 13 | O 25 | 0.0000 −0.0200 0.0000 | 5.85 | 14.264 | 28 |
| 14 | O 25 | 0.0000 0.0000 −0.0200 | 8.12 | 23.208 | 29 |
| 15 | O 29 | −0.0141 −0.0141 0.0000 | 6.58 | 16.805 | 27 |
| 16 | K 7 | −0.0200 0.0000 0.0000 | 4.09 | 4.504 | 28 |
| 17 | Ir 13 | 0.0000 0.0000 −0.0200 | 10.91 | 38.728 | 28 |
| 18 | O 29 | 0.0000 0.0000 −0.0200 | 4.48 | 6.353 | 26 |

## The run that the report quotes

```
DAV:  32    -0.101282337788E+04    0.59640E-04   -0.15500E-04 12152   0.512E-02    0.147E-01
DAV:  33    -0.101282336872E+04    0.91625E-05   -0.35862E-05 14576   0.204E-02    0.774E-02
DAV:  34    -0.101282336645E+04    0.22731E-05   -0.11592E-05  9576   0.175E-02    0.475E-02
DAV:  35    -0.101282336969E+04   -0.32447E-05   -0.10913E-05  9960   0.132E-02    0.886E-02
DAV:  36    -0.101282336702E+04    0.26692E-05   -0.16071E-06  5040   0.797E-03    0.710E-02
DAV:  37    -0.101282336349E+04    0.35287E-05   -0.14434E-05 10752   0.155E-02    0.219E-02
DAV:  38    -0.101282336387E+04   -0.37831E-06   -0.12504E-06  5016   0.516E-03
   1 F= -.10128234E+04 E0= -.10127508E+04  d E =-.145148E+00
```

```
  FREE ENERGIE OF THE ION-ELECTRON SYSTEM (eV)
  ---------------------------------------------------
  free  energy   TOTEN  =     -1012.82336387 eV

  energy  without entropy=    -1012.67821636  energy(sigma->0) =    -1012.75079012
 POSITION                                       TOTAL-FORCE (eV/Angst)
 -----------------------------------------------------------------------------------
      9.37795      6.15131      2.78295        -0.003939     -0.007205      0.009228
      4.74075      1.44508      7.48918         0.001051     -0.003247      0.006800
      2.78295      0.03452      3.26116         0.008871      0.007428      0.010158
      7.96739      1.92329      4.74075         0.001576     -0.015606      0.053984
      1.31213      4.70623      4.70623         0.009270      0.002450      0.053795
      4.67172      7.96739      7.48918        -0.001776      0.006501      0.007927
      4.70623      4.70623      8.10034         0.000050      0.001228     -0.008265
      4.70623      4.70623      1.31213         0.000427     -0.001055      0.001706
      4.74075      7.96739      1.92329         0.003079      0.003761     -0.011570
      1.92329      4.74075      7.96739         0.006013     -0.010249     -0.008339
      0.03452      3.26116      2.78295         0.000944     -0.000681      0.223338
      4.67172      1.44508      1.92329        -0.004066     -0.007026     -0.011958
      7.48918      4.67172      7.96739        -0.001476     -0.017926     -0.009167
      6.15131      6.62952      0.03452        -0.004996     -0.009463      0.004707
      6.62952      9.37795      3.26116        -0.010575      0.000482      0.008801
      1.44508      1.92329      4.67172        -0.008327      0.002152      0.047104
      6.62952      0.03452      6.15131        -0.010640     -0.002184     -0.001348
      7.48918      4.74075      1.44508         0.025564      0.015737     -0.020162
      4.70623      1.31213      4.70623        -0.000375      0.010019      0.002676
      3.39411      0.00000      0.00000        -0.009253     -0.000613     -0.000330
      0.00000      0.00000      3.39411        -0.000046     -0.014885     -0.001188
      4.70623      8.10034      4.70623        -0.000226     -0.009762      0.002011
      9.37795      3.26116      6.62952        -0.004634      0.015152      0.243300
      0.00000      3.39411      0.00000        -0.000893     -0.010242     -0.005126
      0.00000      0.00000      6.01836         0.000359      0.015020      0.008651
      7.96739      7.48918      4.67172         0.004799      0.011964     -0.001176
      3.26116      6.62952      9.37795         0.005830     -0.010645     -0.002484
      1.44508      7.48918      4.74075        -0.004788      0.007566      0.006079
      1.92329      4.67172      1.44508        -0.021020      0.013281     -0.021024
      0.00000      6.01836      0.00000         0.000417      0.010167     -0.019899
      3.26116      2.78295      0.03452         0.005319      0.011058      0.000610
      8.10034      4.70623      4.70623        -0.008392     -0.006183      0.055457
      6.15131      2.78295      9.37795        -0.004767      0.009325     -0.006548
      2.78295      9.37795      6.15131         0.008964     -0.005248     -0.002687
      0.03452      6.15131      6.62952         0.000957     -0.003091     -0.010702
      6.01836      0.00000      0.00000         0.011469      0.000062     -0.001902
      3.25939      3.25939      3.25939        -0.010282     -0.000741     -0.002233
      7.96562      1.44685      7.96562        -0.008971     -0.005338      0.006207
      6.15308      6.15308      3.25939         0.001059     -0.000140     -0.001056
      7.96562      7.96562      1.44685        -0.000454      0.000523      0.001450
      1.44685      1.44685      1.44685        -0.006682      0.006755      0.008585
      3.25939      6.15308      6.15308        -0.001092      0.001446      0.001234
      2.35312      2.35312      7.05935         0.016216     -0.006875      0.007900
      6.15308      3.25939      6.15308        -0.008012     -0.001264     -0.000032
      7.05935      7.05935      7.05935        -0.000559     -0.000490      0.000153
      1.44685      7.96562      7.96562         0.001823     -0.001305     -0.000756
      7.05935      2.35312      2.35312         0.015565      0.006604      0.008019
      2.35312      7.05935      2.35312        -0.000229      0.000481      0.000482
      0.00000      3.21632      4.72623         0.008713     -0.006311     -0.775341
      4.70623      7.92256      0.00000        -0.000853     -0.003663      0.001460
      7.92256      0.00000      4.70623        -0.003652     -0.000337     -0.021358
      0.00000      4.70623      1.48991        -0.000692     -0.049717      0.087719
      0.00000      4.70623      7.92256        -0.000799      0.047010      0.082245
      4.70623      0.00000      3.21632         0.000726      0.003291     -0.003403
      0.00000      6.19614      4.70623         0.007224      0.003567     -0.008975
      4.70623      0.00000      6.19614         0.000380     -0.003470      0.003168
      3.21632      4.70623      0.00000        -0.004085      0.000657      0.010347
      1.48991      0.00000      4.70623        -0.002000     -0.001838     -0.021455
      6.19614      4.70623      0.00000         0.001391     -0.000443      0.010273
      4.70623      1.48991      0.00000         0.000493      0.003559      0.002909
 -----------------------------------------------------------------------------------
    total drift:                               -0.000194     -0.000111     -0.001617
```
